# Phonons of SeCl4 in DFT: Be6Si2SeCl24

Calculated with VASP (r²SCAN+rVV10) and phonopy.

## The displacements

| Run | Atom | Displacement (Å) | Energy above the undisplaced cell (meV) | Restoring force over displacement (eV/Å²) | Electronic steps |
| --- | --- | --- | --- | --- | --- |
| 1 | Cl 1 | 0.0171 −0.0104 0.0001 | 0.23 | 2.447 | 9 |
| 2 | Cl 1 | 0.0171 0.0104 0.0001 | 0.59 | 2.176 | 9 |
| 3 | Cl 1 | 0.0021 −0.0071 0.0186 | 2.26 | 9.624 | 9 |
| 4 | Cl 5 | 0.0171 −0.0104 0.0001 | 2.72 | 7.998 | 9 |
| 5 | Cl 5 | 0.0171 0.0104 0.0001 | 2.26 | 7.134 | 9 |
| 6 | Cl 5 | 0.0021 −0.0071 0.0186 | 0.07 | 2.267 | 9 |
| 7 | Cl 9 | 0.0171 −0.0104 0.0001 | −0.14 | 4.830 | 9 |
| 8 | Cl 9 | 0.0171 0.0104 0.0001 | −0.39 | 3.426 | 9 |
| 9 | Cl 9 | 0.0021 −0.0071 0.0186 | −0.25 | 3.453 | 9 |
| 10 | Cl 13 | 0.0171 −0.0104 0.0001 | −0.38 | 3.551 | 9 |
| 11 | Cl 13 | 0.0171 0.0104 0.0001 | 0.37 | 2.786 | 9 |
| 12 | Cl 13 | 0.0021 −0.0071 0.0186 | −0.56 | 3.061 | 9 |
| 13 | Cl 17 | 0.0171 −0.0104 0.0001 | 1.07 | 3.480 | 9 |
| 14 | Cl 17 | 0.0171 0.0104 0.0001 | 0.24 | 2.951 | 9 |
| 15 | Cl 17 | 0.0021 −0.0071 0.0186 | 0.84 | 3.313 | 9 |
| 16 | Cl 21 | 0.0171 −0.0104 0.0001 | 1.29 | 4.587 | 9 |
| 17 | Cl 21 | 0.0171 0.0104 0.0001 | 0.72 | 4.123 | 9 |
| 18 | Cl 21 | 0.0021 −0.0071 0.0186 | 0.31 | 2.747 | 9 |
| 19 | Cl 25 | 0.0171 −0.0104 0.0001 | 0.90 | 9.565 | 9 |
| 20 | Cl 25 | 0.0171 0.0104 0.0001 | 0.60 | 8.509 | 9 |
| 21 | Cl 25 | 0.0021 −0.0071 0.0186 | 1.01 | 2.167 | 9 |
| 22 | Cl 29 | 0.0171 −0.0104 0.0001 | 0.64 | 3.070 | 9 |
| 23 | Cl 29 | 0.0171 0.0104 0.0001 | 0.64 | 3.296 | 9 |
| 24 | Cl 29 | 0.0021 −0.0071 0.0186 | 1.89 | 9.286 | 9 |
| 25 | Se 33 | 0.0171 −0.0104 0.0001 | 3.15 | 13.285 | 9 |
| 26 | Se 33 | 0.0171 0.0104 0.0001 | 2.72 | 12.424 | 9 |
| 27 | Se 33 | 0.0021 −0.0071 0.0186 | 3.46 | 13.872 | 9 |
| 28 | Se 37 | 0.0171 −0.0104 0.0001 | 2.82 | 13.423 | 9 |
| 29 | Se 37 | 0.0171 0.0104 0.0001 | 3.58 | 12.912 | 9 |
| 30 | Se 37 | 0.0021 −0.0071 0.0186 | 1.89 | 13.608 | 9 |
| 31 | Cl 1 | −0.0171 0.0104 −0.0001 | 0.78 | 2.469 | 9 |
| 32 | Cl 1 | −0.0171 −0.0104 −0.0001 | 0.32 | 2.239 | 9 |
| 33 | Cl 1 | −0.0021 0.0071 −0.0186 | 1.79 | 10.525 | 9 |
| 34 | Cl 5 | −0.0171 0.0104 −0.0001 | 0.62 | 8.583 | 9 |
| 35 | Cl 5 | −0.0171 −0.0104 −0.0001 | 0.69 | 7.495 | 9 |
| 36 | Cl 5 | −0.0021 0.0071 −0.0186 | 0.87 | 2.287 | 9 |
| 37 | Cl 9 | −0.0171 0.0104 −0.0001 | 2.07 | 4.656 | 9 |
| 38 | Cl 9 | −0.0171 −0.0104 −0.0001 | 1.79 | 3.472 | 9 |
| 39 | Cl 9 | −0.0021 0.0071 −0.0186 | 1.65 | 3.386 | 9 |
| 40 | Cl 13 | −0.0171 0.0104 −0.0001 | 1.85 | 3.690 | 9 |
| 41 | Cl 13 | −0.0171 −0.0104 −0.0001 | 0.79 | 2.880 | 9 |
| 42 | Cl 13 | −0.0021 0.0071 −0.0186 | 1.84 | 3.202 | 9 |
| 43 | Cl 17 | −0.0171 0.0104 −0.0001 | 0.34 | 3.447 | 9 |
| 44 | Cl 17 | −0.0171 −0.0104 −0.0001 | 0.96 | 2.915 | 9 |
| 45 | Cl 17 | −0.0021 0.0071 −0.0186 | 0.54 | 3.462 | 9 |
| 46 | Cl 21 | −0.0171 0.0104 −0.0001 | 0.61 | 4.756 | 9 |
| 47 | Cl 21 | −0.0171 −0.0104 −0.0001 | 0.95 | 4.058 | 9 |
| 48 | Cl 21 | −0.0021 0.0071 −0.0186 | 0.82 | 2.790 | 9 |
| 49 | Cl 25 | −0.0171 0.0104 −0.0001 | 2.81 | 8.848 | 9 |
| 50 | Cl 25 | −0.0171 −0.0104 −0.0001 | 2.73 | 8.032 | 9 |
| 51 | Cl 25 | −0.0021 0.0071 −0.0186 | −0.12 | 2.162 | 9 |
| 52 | Cl 29 | −0.0171 0.0104 −0.0001 | 0.61 | 3.040 | 9 |
| 53 | Cl 29 | −0.0171 −0.0104 −0.0001 | 0.70 | 3.285 | 9 |
| 54 | Cl 29 | −0.0021 0.0071 −0.0186 | 1.99 | 9.986 | 9 |
| 55 | Se 33 | −0.0171 0.0104 −0.0001 | 2.12 | 12.972 | 9 |
| 56 | Se 33 | −0.0171 −0.0104 −0.0001 | 2.21 | 12.123 | 9 |
| 57 | Se 33 | −0.0021 0.0071 −0.0186 | 1.98 | 13.249 | 9 |
| 58 | Se 37 | −0.0171 0.0104 −0.0001 | 2.65 | 13.862 | 9 |
| 59 | Se 37 | −0.0171 −0.0104 −0.0001 | 1.70 | 13.357 | 9 |
| 60 | Se 37 | −0.0021 0.0071 −0.0186 | 3.46 | 13.038 | 9 |

## The run that the report quotes

```
DAV:   3    -0.317230004933E+03   -0.97889E-02   -0.10675E-01   392   0.728E-01    0.505E-01
DAV:   4    -0.317228484449E+03    0.15205E-02   -0.11403E-02   368   0.356E-01    0.265E-01
DAV:   5    -0.317228696882E+03   -0.21243E-03   -0.33669E-03   368   0.127E-01    0.107E-01
DAV:   6    -0.317228718659E+03   -0.21777E-04   -0.14413E-04   400   0.382E-02    0.334E-02
DAV:   7    -0.317228725846E+03   -0.71864E-05   -0.25935E-05   384   0.139E-02    0.119E-02
DAV:   8    -0.317228724243E+03    0.16032E-05   -0.33132E-06   240   0.482E-03    0.443E-03
DAV:   9    -0.317228723901E+03    0.34172E-06   -0.11635E-06   208   0.309E-03
   1 F= -.31722872E+03 E0= -.31722872E+03  d E =-.310217E-16
```

```
  FREE ENERGIE OF THE ION-ELECTRON SYSTEM (eV)
  ---------------------------------------------------
  free  energy   TOTEN  =      -317.22872390 eV

  energy  without entropy=     -317.22872390  energy(sigma->0) =     -317.22872390
 POSITION                                       TOTAL-FORCE (eV/Angst)
 -----------------------------------------------------------------------------------
      8.84747     -4.78537      6.32554         0.050166     -0.028164      0.135419
     12.19949      0.16717      0.26318        -0.004924     -0.020075      0.027013
      8.88570     -0.16717      6.77223        -0.003786      0.018234      0.023570
      5.53368     -5.11971     12.83459         0.003101      0.019650     -0.027949
     10.33506     -4.87645      3.36872        -0.079763      0.003778      0.067691
     10.71190      0.07609      3.22000         0.043927      0.011043     -0.027636
      7.39811     -0.07609      9.72905         0.056469     -0.013645     -0.033128
      7.02126     -5.02862      9.87777        -0.050352     -0.012356      0.031705
      8.16010     -2.51242      4.06736         0.067320     -0.057701      0.070585
      4.76662     -2.51241      2.49480        -0.065253     -0.001972     -0.043168
      9.57307     -2.44012      9.03041        -0.063776     -0.003844     -0.042944
     12.96655     -2.44013     10.60297         0.064501      0.000523      0.043218
      8.14683      2.44464      4.13575         0.046413     -0.051500      0.063441
     12.90015     -2.50789      2.45297        -0.038519     -0.046820     -0.037911
      9.58634     -7.39718      8.96202        -0.038276      0.043324     -0.048758
      4.83302     -2.44465     10.64480         0.039871      0.043705      0.039221
      5.64157     -4.87211      4.91031        -0.000812      0.031296      0.023813
      7.28515     -4.87211      1.65185        -0.013266      0.013359      0.018110
     12.09160     -0.08043      8.18746        -0.000179     -0.032665     -0.006963
     10.44802     -0.08042     11.44592         0.001854     -0.036679      0.001729
      5.63634      0.09340      4.91932        -0.004781      0.027415      0.023237
      7.29036      0.09340      1.64285         0.006661      0.011099     -0.021329
     12.09683     -5.04594      8.17845         0.006509     -0.019064     -0.023173
     10.44281     -5.04594     11.45492        -0.006116     -0.020679      0.021793
     11.56120     -2.53201      5.72691         0.061760      0.007786     -0.035813
      9.48577      2.42052      0.86181        -0.060917      0.003995      0.036137
      6.17197     -2.42053      7.37086        -0.059338     -0.001878      0.034609
      8.24740     -7.37306     12.23596         0.063932     -0.004801     -0.037563
     14.49825     -2.54387      7.17047         0.004060      0.002981      0.009139
      8.04136     -2.54386     12.46291        -0.000259      0.000118      0.001636
      3.23491     -2.40867      5.92730        -0.001591     -0.001021     -0.005746
      9.69180     -2.40868      0.63486        -0.002544     -0.002447     -0.005790
      8.30407     -4.73036      4.20951        -0.047161      0.102620     -0.291911
     12.74501      0.22924      2.39780         0.050251      0.017306      0.007573
      9.43123     -0.22923      8.90685         0.020121     -0.006133      0.031997
      4.98816     -5.18178     10.69997        -0.027014     -0.012376     -0.021580
     13.66861     -2.66474      5.15217        -0.043105     -0.050925      0.020240
      7.37835      2.28780      1.43655         0.027760     -0.007798     -0.047003
      4.06456     -2.28780      7.94560         0.030346      0.032914     -0.022773
     10.35482     -7.24034     11.66122        -0.033289      0.041394      0.049262
 -----------------------------------------------------------------------------------
    total drift:                               -0.000059     -0.000043     -0.000003
```

## Frequencies at the wave vectors that the supercell holds, in THz

Further known sources of error: the phonons' missing dipole–dipole term.
